# Powder patterns and thermal motion: In2Ni3Si3, polymorph S21

DFT here is VASP in r²SCAN+rVV10.

The nominal charges in In2Ni3Si3 are In +3, Ni +2 and Si -4.

Conventional cell of polymorph S21 at 300 K, from DFT's static cell and the learned potential's expansion by zero-point and thermal motion together
| Space group | a (Å) | b | c | α (°) | β | γ |
| --- | --- | --- | --- | --- | --- | --- |
| P1 | 3.770 | 4.778 | 54.526 | 88.8 | 88.1 | 90.0 |

Its highest X-ray peaks from 2θ = 3.1° to 70°, simulated for a wavelength of 1.5406 Å and lines 0.12° wide, each given by the reflection that adds the most at its top, and how far the learned potential's own cell would shift that
| h k l | d (Å) | 2θ (°) | Peak's height (highest = 100) | Shift in 2θ (°) |
| --- | --- | --- | --- | --- |
| 1 1 −2 | 2.929 | 30.50 | 56 | −0.04 |
| −1 1 3 | 2.914 | 30.66 | 47 | 0.00 |
| 1 1 −6 | 2.782 | 32.15 | 31 | −0.06 |
| 1 0 −22 | 2.039 | 44.39 | 43 | 0.01 |
| 1 2 10 | 1.913 | 47.48 | 100 | 0.03 |
| 2 0 1 | 1.885 | 48.25 | 65 | −0.04 |

Mean square displacements in S21 at 300 K, in the learned potential (Å²)
| Si | Ni | In |
| --- | --- | --- |
| 0.0072 | 0.0072 | 0.0203 |

Limits and warnings
Texture, absorption, anomalous scattering and diffuse scattering are left out.
The neutron pattern is the nuclei's alone, with no magnetic lines.
Neutrons are strongly absorbed by natural In, and that absorption is left out.
With the force constants interpolated between the supercell's own wave vectors, S21 has imaginary modes down to 0.56i THz, which are left out of any sum that meets them. At q = (1/2, 1/2, 0) in the conventional cell's reciprocal axes, interpolation gives 0.56i THz, and a supercell that holds that wave vector gives 0.58i THz. So the structure may distort when cold, and values that hang on the lowest modes are unsure.
In S21 40% of the rms force at 600 K isn't harmonic, so its values at that temperature and above are rough.
No separate long-range electric term is added to the phonons, so the splitting of longitudinal from transverse optical modes is missing at Γ and rough near it.


DFT did not finish relaxing S21, so its peaks' angles, and their shifts in the learned potential's cell, are for a cell that isn't
  at DFT's minimum.